# A search for the first reaction for F3-1: Eu3LuMg

Its self-consistent runs, the preliminary ones and those for corrections included. Energies and band edges depend on the program, functional, cutoff and k-points
| Program | Functional | Cutoff (eV) | Cell | Å³/atom | k-points | Energy (eV) | Pressure (GPa) | Largest force (eV/Å) |
| --- | --- | --- | --- | --- | --- | --- | --- | --- |
| VASP | r2scan+rvv10 (spin) | 500 | Eu1Mg1 | 31.879 | 18 | −43.11818 |  | 0.0000 |
| VASP | r2scan+rvv10 (spin) | 600 | Eu1Mg1 | 31.975 | 36 | −43.10322 | −0.050 | 0.0000 |
| VASP | r2scan+rvv10 (spin) | 500 | Eu2Mg2 | 31.975 | 39 | −86.15404 |  | 0.0000 |
| VASP | r2scan+rvv10 (spin) | 500 | Eu1Mg1 | 31.975 | 75 | −43.09103 |  | 0.0000 |
| VASP | r2scan+rvv10 (spin) | 500 | Eu2Mg2 | 31.975 | 42 | −86.35458 |  | 0.0000 |
| VASP | r2scan+rvv10 (spin) | 500 | Eu2Mg2 | 31.975 | 42 | −86.18825 |  | 0.0000 |
| VASP | r2scan+rvv10 (spin) | 500 | Eu2Mg2 | 31.975 | 69 | −86.19880 |  | 0.0000 |
| VASP | r2scan+rvv10 (spin) | 500 | Eu1Mg1 | 31.975 | 75 | −43.09258 |  | 0.0000 |
| VASP | r2scan+rvv10 (spin) | 500 | Eu2Mg2 | 31.975 | 74 | −86.33569 |  | 0.0000 |
| VASP | r2scan+rvv10 (spin) | 500 | Eu1Mg1 | 31.975 | 90 | −43.09091 |  | 0.0000 |
| VASP | r2scan+rvv10 (spin) | 600 | Eu2Mg2 | 31.975 | 100 | −86.38186 | −0.220 | 0.0000 |
| VASP | r2scan+rvv10 (spin) | 500 | Eu5Mg1 | 37.885 | 6 | −198.75785 |  | 0.0089 |
| VASP | r2scan+rvv10 (spin) | 600 | Eu5Mg1 | 36.708 | 12 | −198.88065 | −0.072 | 0.0006 |
| VASP | r2scan+rvv10 (spin) | 500 | Eu5Mg1 | 36.708 | 20 | −198.25339 |  | 0.1728 |
| VASP | r2scan+rvv10 (spin) | 500 | Eu5Mg1 | 36.708 | 20 | −198.80998 |  | 0.0022 |
| VASP | r2scan+rvv10 (spin) | 500 | Eu5Mg1 | 36.708 | 52 | −198.17320 |  | 0.1576 |
| VASP | r2scan+rvv10 (spin) | 500 | Eu5Mg1 | 36.708 | 36 | −198.32300 |  | 0.1629 |
| VASP | r2scan+rvv10 (spin) | 500 | Eu10Mg2 | 36.708 | 12 | −397.23064 |  | 0.3317 |
| VASP | r2scan+rvv10 (spin) | 500 | Eu10Mg2 | 36.708 | 12 | −396.87605 |  | 0.2852 |
| VASP | r2scan+rvv10 (spin) | 600 | Eu5Mg1 | 36.708 | 28 | −198.88360 | −0.187 | 0.0017 |
| VASP | r2scan+rvv10 (spin) | 500 | Eu2Mg2 | 32.251 | 16 | −86.22646 |  | 0.0146 |
| VASP | r2scan+rvv10 (spin) | 600 | Eu2Mg2 | 31.864 | 16 | −86.22749 | −0.005 | 0.0015 |
| VASP | r2scan+rvv10 (spin) | 500 | Eu2Mg2 | 31.864 | 45 | −86.35227 |  | 0.0022 |
| VASP | r2scan+rvv10 (spin) | 500 | Eu2Mg2 | 31.864 | 45 | −86.19176 |  | 0.0015 |
| VASP | r2scan+rvv10 (spin) | 500 | Eu4Mg4 | 31.864 | 27 | −172.43335 |  | 0.0013 |
| VASP | r2scan+rvv10 (spin) | 500 | Eu4Mg4 | 31.864 | 27 | −172.33558 |  | 0.0019 |
| VASP | r2scan+rvv10 (spin) | 500 | Eu4Mg4 | 31.864 | 30 | −172.43590 |  | 0.0017 |
| VASP | r2scan+rvv10 (spin) | 500 | Eu2Mg2 | 31.864 | 48 | −86.19284 |  | 0.0012 |
| VASP | r2scan+rvv10 (spin) | 600 | Eu2Mg2 | 31.470 | 20 | −86.39005 | 0.006 | 0.0038 |
| VASP | r2scan+rvv10 (spin) | 600 | Eu2Mg2 | 31.470 | 160 | −86.38989 | 0.086 | 0.0037 |
| VASP | r2scan+rvv10 (spin) | 500 | Eu4Mg1 | 38.715 | 6 | −159.91577 |  | 0.0573 |
| VASP | r2scan+rvv10 (spin) | 600 | Eu4Mg1 | 36.553 | 10 | −159.93951 | −0.030 | 0.0017 |
| VASP | r2scan+rvv10 (spin) | 500 | Eu4Mg1 | 36.553 | 21 | −159.28905 |  | 0.2594 |
| VASP | r2scan+rvv10 (spin) | 500 | Eu4Mg1 | 36.553 | 21 | −159.88511 |  | 0.0117 |
| VASP | r2scan+rvv10 (spin) | 500 | Eu4Mg1 | 36.553 | 21 | −159.91384 |  | 0.3439 |
| VASP | r2scan+rvv10 (spin) | 500 | Eu4Mg1 | 36.553 | 21 | −159.54967 |  | 0.6522 |
| VASP | r2scan+rvv10 (spin) | 500 | Eu8Mg2 | 36.553 | 22 | −318.71680 |  | 0.3364 |
| VASP | r2scan+rvv10 (spin) | 500 | Eu4Mg1 | 36.553 | 22 | −159.87918 |  | 0.0179 |
| VASP | r2scan+rvv10 (spin) | 500 | Eu8Mg2 | 36.553 | 15 | −319.82905 |  | 0.3213 |
| VASP | r2scan+rvv10 (spin) | 500 | Eu8Mg2 | 36.553 | 15 | −319.74101 |  | 0.0566 |
| VASP | r2scan+rvv10 (spin) | 500 | Eu8Mg2 | 36.553 | 22 | −318.62204 |  | 0.2341 |
| VASP | r2scan+rvv10 (spin) | 600 | Eu4Mg1 | 36.915 | 10 | −160.01303 | −0.002 | 0.0108 |
| VASP | r2scan+rvv10 (spin) | 600 | Eu8Mg2 | 37.011 | 9 | −320.01235 | −0.071 | 0.0029 |
| VASP | r2scan+rvv10 (spin) | 600 | Eu4Mg1 | 36.915 | 35 | −160.01620 | −0.005 | 0.0266 |
| VASP | r2scan+rvv10 (spin) | 600 | Eu8Mg2 | 37.011 | 25 | −320.00815 | −0.218 | 0.0146 |
| VASP | r2scan+rvv10 (spin) | 500 | Lu1N1 | 13.079 | 16 | −50.53973 |  | 0.0000 |
| VASP | r2scan+rvv10 | 600 | Lu1N1 | 13.310 | 16 | −50.54810 | 0.037 | 0.0000 |
| VASP | r2scan+rvv10 | 600 | Lu1N1 | 13.310 | 72 | −50.55777 | −0.234 | 0.0000 |
| VASP | r2scan+rvv10 | 600 | Lu1N1 | 13.310 | 35 | −50.55681 | −0.181 | 0.0000 |
| VASP | r2scan+rvv10 (spin) | 500 | Eu3Mg1 | 36.148 | 15 | −121.02838 |  | 0.0475 |
| VASP | r2scan+rvv10 (spin) | 600 | Eu3Mg1 | 35.443 | 15 | −121.07739 | 0.038 | 0.0021 |
| VASP | r2scan+rvv10 (spin) | 500 | Eu3Mg1 | 35.443 | 34 | −120.78050 |  | 0.1520 |
| VASP | r2scan+rvv10 (spin) | 500 | Eu3Mg1 | 35.443 | 34 | −121.01320 |  | 0.0144 |
| VASP | r2scan+rvv10 (spin) | 500 | Eu3Mg1 | 35.443 | 50 | −120.62429 |  | 0.1868 |
| VASP | r2scan+rvv10 (spin) | 500 | Eu6Mg2 | 35.443 | 24 | −241.45962 |  | 0.1015 |
| VASP | r2scan+rvv10 (spin) | 500 | Eu6Mg2 | 35.443 | 24 | −241.08243 |  | 0.1190 |
| VASP | r2scan+rvv10 (spin) | 500 | Eu6Mg2 | 35.443 | 39 | −241.10779 |  | 0.1057 |
| VASP | r2scan+rvv10 (spin) | 500 | Eu3Mg1 | 35.443 | 48 | −121.00833 |  | 0.0243 |
| VASP | r2scan+rvv10 (spin) | 500 | Eu6Mg2 | 35.443 | 39 | −241.55851 |  | 0.3006 |
| VASP | r2scan+rvv10 (spin) | 500 | Eu6Mg2 | 35.443 | 32 | −241.41501 |  | 0.1685 |
| VASP | r2scan+rvv10 (spin) | 500 | Eu3Mg1 | 35.443 | 42 | −121.00855 |  | 0.0215 |
| VASP | r2scan+rvv10 (spin) | 500 | Eu6Mg2 | 35.443 | 39 | −241.73734 |  | 0.2898 |
| VASP | r2scan+rvv10 (spin) | 500 | Eu3Mg1 | 35.443 | 48 | −121.01316 |  | 0.0264 |
| VASP | r2scan+rvv10 (spin) | 600 | Eu6Mg2 | 35.895 | 13 | −241.90685 | 0.014 | 0.0091 |
| VASP | r2scan+rvv10 (spin) | 600 | Eu3Mg1 | 35.443 | 162 | −121.05720 | 0.082 | 0.0294 |
| VASP | r2scan+rvv10 (spin) | 600 | Eu6Mg2 | 35.895 | 53 | −241.89514 | 0.013 | 0.0090 |
| VASP | r2scan+rvv10 (spin) | 500 | Eu2Mg1 | 35.930 | 12 | −82.05546 |  | 0.0657 |
| VASP | r2scan+rvv10 (spin) | 600 | Eu2Mg1 | 33.699 | 12 | −82.11072 | −0.078 | 0.0020 |
| VASP | r2scan+rvv10 (spin) | 600 | Eu2Mg1 | 34.058 | 14 | −82.11405 | 0.070 | 0.0020 |
| VASP | r2scan+rvv10 (spin) | 500 | Eu2Mg1 | 34.058 | 30 | −81.75608 |  | 0.4867 |
| VASP | r2scan+rvv10 (spin) | 500 | Eu2Mg1 | 34.058 | 30 | −82.08871 |  | 0.0086 |
| VASP | r2scan+rvv10 (spin) | 500 | Eu4Mg2 | 34.058 | 32 | −163.53337 |  | 0.4000 |
| VASP | r2scan+rvv10 (spin) | 500 | Eu2Mg1 | 34.058 | 34 | −82.09207 |  | 0.0119 |
| VASP | r2scan+rvv10 (spin) | 500 | Eu4Mg2 | 34.058 | 24 | −164.15361 |  | 0.0204 |
| VASP | r2scan+rvv10 (spin) | 500 | Eu4Mg2 | 34.058 | 24 | −163.58851 |  | 0.4105 |
| VASP | r2scan+rvv10 (spin) | 500 | Eu4Mg2 | 34.058 | 46 | −163.86797 |  | 0.3024 |
| VASP | r2scan+rvv10 (spin) | 500 | Eu2Mg1 | 34.058 | 38 | −82.08694 |  | 0.0030 |
| VASP | r2scan+rvv10 (spin) | 500 | Eu4Mg2 | 34.058 | 32 | −163.62431 |  | 0.5646 |
| VASP | r2scan+rvv10 (spin) | 600 | Eu2Mg1 | 34.058 | 108 | −82.11442 | −0.010 | 0.0079 |
| VASP | r2scan+rvv10 (spin) | 500 | Eu2Mg1 | 35.930 | 30 | −82.05121 |  | 0.0529 |
| VASP | r2scan+rvv10 (spin) | 500 | Eu2Mg1 | 35.930 | 30 | −81.81897 |  | 0.4352 |
| VASP | r2scan+rvv10 (spin) | 500 | Eu4Mg2 | 35.930 | 32 | −163.60586 |  | 0.3342 |
| VASP | r2scan+rvv10 (spin) | 500 | Eu2Mg1 | 35.930 | 34 | −82.05878 |  | 0.0552 |
